# The study of a defect for F1-1: Au5I4Cl

Its self-consistent runs, the preliminary ones and those for corrections included. Energies and band edges depend on the cutoff and k-points, and different programs and functionals share no zero. A gap that is reported also takes in k-points off these meshes
| Program | Functional | Cutoff (eV) | Cell | Å³/atom | k-points | Energy (eV) | Band edges on its mesh (eV) | Pressure (GPa) | Largest force (eV/Å) |
| --- | --- | --- | --- | --- | --- | --- | --- | --- | --- |
| Our DFT code | r2scan+rvv10 | 500 | Au20I16Cl4 | 31.062 | 7 | −387958.84868 | 8.0678 9.8511 | −0.167 | 0.0329 |
| Our DFT code | r2scan+rvv10 | 500 | Au20I16Cl4 | 30.703 | 7 | −387958.86598 | 8.2531 9.9519 | 0.000 | 0.0005 |
| Our DFT code | r2scan+rvv10 | 500 | Au20I16Cl4 | 30.703 | 20 | −387958.86478 | 8.2529 9.9282 | 0.001 | 0.0013 |
| Our DFT code | r2scan (the frozen core as stored) | 500 | Au20I16Cl4 | 30.703 | 7 | −388057.62475 | 8.2704 9.9909 | 1.123 | 0.0101 |
| Our DFT code | r2scan (the frozen core as stored) | 500 | Au20I16Cl4 | 30.703 | 20 | −388057.62360 | 8.2702 9.9659 | 1.124 | 0.0100 |
| Our DFT code | r2scan (the frozen core as stored) | 500 | Au20I16Cl4 | 30.703 | 20 | −388057.62360 | 8.2702 9.9659 |  |  |
| Our DFT code | hse06 (the frozen core as stored) | 500 | Au20I16Cl4 | 30.703 | 3 | −387651.18762 | 7.9068 10.1703 |  |  |
| Our DFT code | r2scan (the frozen core as stored) | 500 | Au20I16Cl4 | 30.703 | 10 | −388057.62359 | 8.2702 9.9660 | 1.124 | 0.0101 |
| VASP | r2scan | 330 | Au20I16Cl4 | 30.703 | 10 | −1434.14103 |  | 0.768 | 0.0431 |
| VASP | r2scan+rvv10 | 330 | Au20I16Cl4 | 30.703 | 10 | −1423.99962 |  | −0.106 | 0.0086 |
| Our DFT code | r2scan | 500 | Au20I16Cl4 | 30.703 | 7 | −388057.62314 | 8.2708 9.9932 | 1.136 | 0.0061 |
| Our DFT code | r2scan | 500 | Au20I16Cl4 | 30.703 | 20 | −388057.62200 | 8.2706 9.9683 | 1.137 | 0.0059 |
| Our DFT code | r2scan | 500 | Au20I16Cl4 | 30.703 | 7 | −388057.62314 | 8.2708 9.9932 |  |  |
| Our DFT code | r2scan | 500 | Au20I16Cl4 | 30.703 | 10 | −388057.62199 | 8.2706 9.9683 |  |  |
| VASP | r2scan+rvv10 | 330 | Au1 | 17.537 | 104 | −50.38524 |  | −2.522 | 0.0000 |
| VASP | r2scan+rvv10 | 330 | Cl2 | 764.940 | 1 | −11.49261 |  | −0.016 | 0.2051 |
| VASP | r2scan+rvv10 | 330 | Pt1 | 15.293 | 120 | −51.35117 |  | −2.060 | 0.0000 |
| Our DFT code | r2scan+rvv10 (spin) | 500 | Au8I24 | 41.579 | 6 | −285906.97857 | 4.7845 5.3184 | −0.794 | 0.1356 |
| Our DFT code | r2scan+rvv10 | 500 | Au8I24 | 36.971 | 6 | −285907.72024 | 6.0972 6.6841 | 0.105 | 0.0449 |
| Our DFT code | r2scan+rvv10 | 500 | Au8I24 | 37.077 | 6 | −285907.74223 | 6.0409 6.6034 | −0.004 | 0.0051 |
| Our DFT code | r2scan+rvv10 | 500 | Au8I24 | 37.077 | 28 | −285907.74354 | 6.0408 6.5367 | −0.004 | 0.0060 |
| Our DFT code | r2scan+rvv10 | 500 | Au8I24 | 37.077 | 20 | −285907.74353 | 6.0408 6.5367 | −0.004 | 0.0060 |
| Our DFT code | r2scan+rvv10 (spin) | 500 | Au2I2Cl4 | 29.917 | 14 | −45706.77733 | 4.0484 5.1325 | −1.027 | 0.2592 |
| Our DFT code | r2scan+rvv10 | 500 | Au2I2Cl4 | 29.612 | 10 | −45706.79727 | 4.2048 5.3542 | −0.000 | 0.0098 |
| Our DFT code | r2scan+rvv10 | 500 | Au2I2Cl4 | 29.551 | 10 | −45706.79763 | 4.2377 5.3693 | 0.006 | 0.0015 |
| Our DFT code | r2scan+rvv10 | 500 | Au2I2Cl4 | 29.551 | 55 | −45706.79735 | 4.2622 5.3578 | 0.009 | 0.0031 |
| Our DFT code | r2scan+rvv10 (spin) | 500 | Pt1I2Cl2 | 28.896 | 19 | −29753.52112 | 5.9335 6.5392 | −0.626 | 0.0418 |
| Our DFT code | r2scan+rvv10 | 500 | Pt1I2Cl2 | 27.818 | 19 | −29753.53759 | 6.5786 7.0668 | 0.050 | 0.0209 |
| Our DFT code | r2scan+rvv10 | 500 | Pt1I2Cl2 | 27.855 | 19 | −29753.53773 | 6.5547 7.0468 | −0.012 | 0.0037 |
| Our DFT code | r2scan+rvv10 | 500 | Pt1I2Cl2 | 27.855 | 76 | −29753.54296 | 6.5557 7.1232 | −0.023 | 0.0093 |
| Our DFT code | r2scan+rvv10 | 500 | Pt1I2Cl2 | 27.855 | 63 | −29753.54291 | 6.5254 7.1121 | −0.023 | 0.0092 |

Its other runs
| Program | Run | Functional | Cutoff or basis | Atoms | k-mesh | Charge | Energy (eV) | Levels round the gap (eV) |
| --- | --- | --- | --- | --- | --- | --- | --- | --- |
| VASP | supercell | pbesol | 300 eV | 80 | one point |  | −231.23266 | 3.621 3.710 5.443 5.519 |
| VASP | supercell | pbesol | 300 eV | 80 | one point | +3 | −244.54799 | 3.569 3.612 3.648 3.774 |
| VASP | supercell | pbesol | 300 eV | 80 | one point | +3 | −244.60211 | 3.566 3.616 3.681 3.766 |
| VASP | supercell | pbesol | 300 eV | 80 | one point | +3 | −244.58209 | 3.554 3.618 3.683 3.749 |
| VASP | supercell | pbesol | 300 eV | 80 | one point | +1 | −237.17048 | 3.673 3.725 3.791 5.429 |
| VASP | supercell | pbesol | 300 eV | 80 | one point | +1 | −237.17830 | 3.676 3.728 3.800 5.425 |
| VASP | supercell | pbesol | 300 eV | 80 | one point | +1 | −237.17111 | 3.673 3.726 3.793 5.426 |
| VASP | supercell | pbesol | 300 eV | 80 | one point | +1 | −237.16953 | 3.674 3.726 3.791 5.427 |
| VASP | supercell | pbesol | 300 eV | 80 | one point | +1 | −237.16842 | 3.674 3.727 3.797 5.426 |
| VASP | supercell | pbesol | 300 eV | 80 | one point | +1 | −237.15236 | 3.684 3.739 5.432 5.504; 3.598 3.681 3.754 3.888 |
| VASP | supercell | pbesol | 300 eV | 80 | one point | -1 | −229.28172 | 4.067 4.176 5.434 5.475 |
| VASP | supercell | pbesol | 300 eV | 80 | one point | -1 | −229.28673 | 4.041 4.158 5.430 5.471 |
| VASP | supercell | pbesol | 300 eV | 80 | one point | -1 | −229.28961 | 4.035 4.152 5.431 5.472 |
| VASP | supercell | pbesol | 300 eV | 80 | one point | -1 | −229.28287 | 4.060 4.174 5.434 5.474 |
| VASP | supercell | pbesol | 300 eV | 80 | one point | -1 | −229.29216 | 4.002 4.139 5.430 5.464 |
| VASP | supercell | pbesol | 300 eV | 80 | one point |  | −233.36423 | 3.797 3.867 5.437 5.508; 3.667 3.863 4.006 5.446 |
| VASP | supercell | pbesol | 300 eV | 80 | one point |  | −233.35834 | 3.775 3.847 5.431 5.520; 3.670 3.841 3.984 5.439 |
| VASP | supercell | pbesol | 300 eV | 80 | one point |  | −233.36475 | 3.796 3.867 5.436 5.508; 3.667 3.862 4.008 5.444 |
| VASP | supercell | pbesol | 300 eV | 80 | one point | +2 | −240.90445 | 3.633 3.681 3.756 5.437; 3.585 3.652 3.719 3.807 |
| VASP | supercell | pbesol | 300 eV | 80 | one point | +2 | −240.90488 | 3.632 3.682 3.756 5.436; 3.585 3.650 3.719 3.805 |
| VASP | supercell | r2scan+rvv10 | 330 eV | 80 | one point |  | −2848.00762 | 3.463 3.552 5.517 5.588 |
| VASP | supercell | r2scan+rvv10 | 330 eV | 80 | one point | +1 | −2851.73730 | 3.514 3.581 3.658 5.482 |
| VASP | supercell | r2scan+rvv10 | 330 eV | 80 | one point | -1 | −2844.05485 | 3.900 4.064 5.503 5.538 |
| VASP | supercell | r2scan+rvv10 | 330 eV | 80 | one point |  | −2848.10301 | 3.596 3.704 5.503 5.568; 3.516 3.735 4.007 5.520 |
| VASP | supercell | pbesol | 300 eV | 80 | one point |  | −231.22705 | 3.621 3.711 5.438 5.516 |

Further known sources of error: forms, sites, paths or phases that the search missed.
